# Tests for magnetic moments: V2CrGeF20

The nominal charges in V2CrGeF20 are V +5, Cr +6, Ge +4 and F -1.

Our DFT code, spin-polarised r²SCAN+U with U in eV of Cr 5.48, polymorph F1 (state F1-1), seeded moments: free atoms (some lines and columns)
Crystal: 48 atoms, lattice volume = 638.572 Å³
Starting moments: Σ|m| = 1.96 μB on 2 of 48 sites
SCF iter   1: F=-59169.246673 eV  dr2=2.92e2  M=2.999 μB ∫|m|=4.191 μB
SCF iter   2: F=-59337.042396 eV  dr2=1.15e2  M=3.107 μB ∫|m|=3.923 μB
SCF iter  10: F=-59427.384087 eV  dr2=3.83e-2  M=2.000 μB ∫|m|=3.829 μB
SCF iter  19: F=-59427.406547 eV  dr2=2.48e-6  M=2.000 μB ∫|m|=3.693 μB
SCF converged after 19 iterations
Magnetization: 2.0000 μB (195.0000 up, 193.0000 down)
Absolute magnetization: 3.7115 μB (∫|ρ↑−ρ↓|, with the PAW one-centre terms)
E sigma→0 (E₀):  -59427.406547 eV

Our DFT code, spin-polarised r²SCAN+U with U in eV of Cr 5.48, polymorph F1 (state F1-1), a start without moments: nominal charges (some lines and columns)
Crystal: 48 atoms, lattice volume = 638.572 Å³
SCF iter   1: dr2=1.47e3  M=0.000 μB ∫|m|=0.000 μB
SCF iter   2: dr2=1.37e2  M=0.000 μB ∫|m|=0.000 μB
SCF iter  17: F=-59421.629788 eV  dr2=3.65e0  M=0.000 μB ∫|m|=0.000 μB
SCF iter  33: F=-59424.828602 eV  dr2=8.73e-7  M=0.000 μB ∫|m|=0.000 μB
SCF converged after 33 iterations
Magnetization: 0.0000 μB (194.0000 up, 194.0000 down)
Absolute magnetization: 0.0000 μB (∫|ρ↑−ρ↓|)
E sigma→0 (E₀):  -59424.815455 eV

Our DFT code, spin-polarised r²SCAN+U with U in eV of Cr 5.48, polymorph F1 (state F1-1), seeded moments: last state (some lines and columns)
Crystal: 48 atoms, lattice volume = 638.572 Å³
Starting moments: Σ|m| = 2.29 μB on 2 of 48 sites
SCF iter   1: dr2=2.67e2  M=2.012 μB ∫|m|=2.942 μB
SCF iter   2: dr2=3.64e1  M=2.000 μB ∫|m|=3.280 μB
SCF iter  10: F=-59427.402421 eV  dr2=1.58e-3  M=2.000 μB ∫|m|=3.411 μB
SCF iter  19: F=-59427.406596 eV  dr2=1.47e-6  M=2.000 μB ∫|m|=3.656 μB
SCF converged after 19 iterations
Magnetization: 2.0000 μB (195.0000 up, 193.0000 down)
Absolute magnetization: 3.6752 μB (∫|ρ↑−ρ↓|, with the PAW one-centre terms)
E sigma→0 (E₀):  -59427.406596 eV

Our DFT code, spin-polarised r²SCAN+U with U in eV of Cr 5.43, polymorph S339, seeded moments: free atoms (some lines and columns)
Crystal: 48 atoms, lattice volume = 669.221 Å³
Starting moments: Σ|m| = 1.95 μB on 2 of 48 sites
SCF iter   1: F=-58933.738741 eV  dr2=5.39e2  M=5.892 μB ∫|m|=6.170 μB
SCF iter   2: F=-59409.287724 eV  dr2=3.63e1  M=2.000 μB ∫|m|=3.747 μB
SCF iter   9: F=-59426.870927 eV  dr2=7.18e-3  M=2.000 μB ∫|m|=3.899 μB
SCF iter  17: F=-59426.880749 eV  dr2=3.42e-6  M=2.000 μB ∫|m|=3.550 μB
SCF converged after 17 iterations
Magnetization: 2.0000 μB (195.0000 up, 193.0000 down)
Absolute magnetization: 3.5691 μB (∫|ρ↑−ρ↓|, with the PAW one-centre terms)
E sigma→0 (E₀):  -59426.880749 eV

Our DFT code, spin-polarised r²SCAN+U with U in eV of Cr 5.43, polymorph S339, a start without moments: nominal charges (some lines and columns)
Crystal: 48 atoms, lattice volume = 669.221 Å³
SCF iter   1: dr2=1.55e3  M=0.000 μB ∫|m|=0.000 μB
SCF iter   2: dr2=1.71e2  M=0.000 μB ∫|m|=0.000 μB
SCF iter  15: F=-59418.081058 eV  dr2=7.27e0  M=0.000 μB ∫|m|=0.000 μB
SCF iter  28: F=-59424.338014 eV  dr2=2.08e-5  M=0.000 μB ∫|m|=0.000 μB
SCF converged after 28 iterations
Magnetization: 0.0000 μB (194.0000 up, 194.0000 down)
Absolute magnetization: 0.0000 μB (∫|ρ↑−ρ↓|)
E sigma→0 (E₀):  -59424.323073 eV

Our DFT code, spin-polarised r²SCAN+U with U in eV of Cr 5.43, polymorph S339, seeded moments: last state (some lines and columns)
Crystal: 48 atoms, lattice volume = 669.221 Å³
Starting moments: Σ|m| = 2.25 μB on 2 of 48 sites
SCF iter   1: dr2=3.53e2  M=2.428 μB ∫|m|=3.117 μB
SCF iter   2: dr2=2.78e1  M=2.000 μB ∫|m|=3.182 μB
SCF iter   9: dr2=2.26e-2  M=2.000 μB ∫|m|=3.319 μB
SCF iter  16: F=-59426.880712 eV  dr2=5.29e-6  M=2.000 μB ∫|m|=3.512 μB
SCF converged after 16 iterations
Magnetization: 2.0000 μB (195.0000 up, 193.0000 down)
Absolute magnetization: 3.5309 μB (∫|ρ↑−ρ↓|, with the PAW one-centre terms)
E sigma→0 (E₀):  -59426.880712 eV

Our DFT code, spin-polarised r²SCAN+U with U in eV of Cr 4.64, polymorph S488, seeded moments: free atoms (some lines and columns)
Crystal: 48 atoms, lattice volume = 635.466 Å³
Starting moments: Σ|m| = 3.7 μB on 2 of 48 sites
SCF iter   1: F=-57064.302024 eV  dr2=2.49e3  M=3.838 μB ∫|m|=4.121 μB
SCF iter   2: F=-59135.358620 eV  dr2=3.63e2  M=0.000 μB ∫|m|=0.928 μB
SCF iter   8: F=-59428.802900 eV  dr2=2.34e-1  M=4.000 μB ∫|m|=5.006 μB
SCF iter  15: F=-59428.902582 eV  dr2=3.81e-5  M=4.000 μB ∫|m|=4.797 μB
SCF converged after 15 iterations
Magnetization: 4.0000 μB (196.0000 up, 192.0000 down)
Absolute magnetization: 4.8187 μB (∫|ρ↑−ρ↓|, with the PAW one-centre terms)
E sigma→0 (E₀):  -59428.902582 eV

Our DFT code, spin-polarised r²SCAN+U with U in eV of Cr 4.64, polymorph S488, a start without moments: nominal charges (some lines and columns)
Crystal: 48 atoms, lattice volume = 635.466 Å³
SCF iter   1: dr2=5.90e3  M=0.000 μB ∫|m|=0.000 μB
SCF iter   2: dr2=4.80e2  M=0.000 μB ∫|m|=0.000 μB
SCF iter  14: F=-59424.744041 eV  dr2=9.83e-2  M=0.000 μB ∫|m|=0.000 μB
SCF iter  26: F=-59424.813022 eV  dr2=1.20e-5  M=0.000 μB ∫|m|=0.000 μB
SCF converged after 26 iterations
Magnetization: 0.0000 μB (194.0000 up, 194.0000 down)
Absolute magnetization: 0.0000 μB (∫|ρ↑−ρ↓|)
E sigma→0 (E₀):  -59424.813022 eV

Our DFT code, spin-polarised r²SCAN+U with U in eV of Cr 4.64, polymorph S488, seeded moments: last state (some lines and columns)
Crystal: 48 atoms, lattice volume = 635.466 Å³
Starting moments: Σ|m| = 3.92 μB on 2 of 48 sites
SCF iter   1: dr2=2.44e3  M=3.710 μB ∫|m|=4.176 μB
SCF iter   2: dr2=3.69e2  M=0.000 μB ∫|m|=0.962 μB
SCF iter   8: dr2=4.57e-2  M=4.000 μB ∫|m|=4.764 μB
SCF iter  14: F=-59428.902611 eV  dr2=3.24e-5  M=4.000 μB ∫|m|=4.790 μB
SCF converged after 14 iterations
Magnetization: 4.0000 μB (196.0000 up, 192.0000 down)
Absolute magnetization: 4.8111 μB (∫|ρ↑−ρ↓|, with the PAW one-centre terms)
E sigma→0 (E₀):  -59428.902611 eV

Our DFT code, spin-polarised r²SCAN+U with U in eV of Cr 4.63, polymorph S639, seeded moments: free atoms (some lines and columns)
Crystal: 24 atoms, lattice volume = 330.636 Å³
Starting moments: Σ|m| = 1.84 μB on 1 of 24 sites
SCF iter   1: F=-28730.459363 eV  dr2=1.04e3  M=4.000 μB ∫|m|=4.060 μB
SCF iter   2: F=-29000.635504 eV  dr2=8.01e2  M=0.322 μB ∫|m|=1.577 μB
SCF iter  13: F=-29714.387747 eV  dr2=3.01e-2  M=2.000 μB ∫|m|=2.538 μB
SCF iter  24: F=-29714.404218 eV  dr2=3.20e-6  M=2.000 μB ∫|m|=2.406 μB
SCF converged after 24 iterations
Magnetization: 2.0000 μB (98.0000 up, 96.0000 down)
Absolute magnetization: 2.4175 μB (∫|ρ↑−ρ↓|, with the PAW one-centre terms)
E sigma→0 (E₀):  -29714.404218 eV

Our DFT code, spin-polarised r²SCAN+U with U in eV of Cr 4.63, polymorph S639, a start without moments: nominal charges (some lines and columns)
Crystal: 24 atoms, lattice volume = 330.636 Å³
SCF iter   1: dr2=1.80e3  M=0.000 μB ∫|m|=0.000 μB
SCF iter   2: dr2=3.24e2  M=0.000 μB ∫|m|=0.000 μB
SCF iter  13: F=-29712.354824 eV  dr2=4.78e-2  M=0.000 μB ∫|m|=0.000 μB
SCF iter  24: F=-29712.384753 eV  dr2=9.53e-6  M=0.000 μB ∫|m|=0.000 μB
SCF converged after 24 iterations
Magnetization: 0.0000 μB (97.0000 up, 97.0000 down)
Absolute magnetization: 0.0000 μB (∫|ρ↑−ρ↓|)
E sigma→0 (E₀):  -29712.384753 eV

Our DFT code, spin-polarised r²SCAN+U with U in eV of Cr 4.63, polymorph S639, seeded moments: last state (some lines and columns)
Crystal: 24 atoms, lattice volume = 330.636 Å³
Starting moments: Σ|m| = 1.95 μB on 1 of 24 sites
SCF iter   1: dr2=8.66e2  M=3.004 μB ∫|m|=3.169 μB
SCF iter   2: dr2=8.19e2  M=1.604 μB ∫|m|=2.570 μB
SCF iter  11: F=-29713.828357 eV  dr2=9.41e-1  M=2.000 μB ∫|m|=2.406 μB
SCF iter  20: F=-29714.404308 eV  dr2=2.15e-6  M=2.000 μB ∫|m|=2.409 μB
SCF converged after 20 iterations
Magnetization: 2.0000 μB (98.0000 up, 96.0000 down)
Absolute magnetization: 2.4206 μB (∫|ρ↑−ρ↓|, with the PAW one-centre terms)
E sigma→0 (E₀):  -29714.404308 eV

Our DFT code, spin-polarised r²SCAN+U with U in eV of Cr 4.63, polymorph S659, seeded moments: free atoms (some lines and columns)
Crystal: 24 atoms, lattice volume = 320.948 Å³
Starting moments: Σ|m| = 1.84 μB on 1 of 24 sites
SCF iter   1: F=-28760.788282 eV  dr2=1.01e3  M=4.000 μB ∫|m|=4.061 μB
SCF iter   2: F=-29004.886498 eV  dr2=7.94e2  M=0.147 μB ∫|m|=1.496 μB
SCF iter   9: F=-29714.133818 eV  dr2=4.67e-1  M=2.000 μB ∫|m|=2.547 μB
SCF iter  17: F=-29714.377389 eV  dr2=1.90e-5  M=2.000 μB ∫|m|=2.412 μB
SCF converged after 17 iterations
Magnetization: 2.0000 μB (98.0000 up, 96.0000 down)
Absolute magnetization: 2.4229 μB (∫|ρ↑−ρ↓|, with the PAW one-centre terms)
E sigma→0 (E₀):  -29714.377389 eV

Our DFT code, spin-polarised r²SCAN+U with U in eV of Cr 4.63, polymorph S659, a start without moments: nominal charges (some lines and columns)
Crystal: 24 atoms, lattice volume = 320.948 Å³
SCF iter   1: dr2=1.74e3  M=0.000 μB ∫|m|=0.000 μB
SCF iter   2: dr2=1.20e3  M=0.000 μB ∫|m|=0.000 μB
SCF iter   7: dr2=2.86e-4  M=0.000 μB ∫|m|=0.000 μB
SCF iter  13: F=-29712.362724 eV  dr2=5.33e-6  M=0.000 μB ∫|m|=0.000 μB
SCF converged after 13 iterations
Magnetization: 0.0000 μB (97.0000 up, 97.0000 down)
Absolute magnetization: 0.0000 μB (∫|ρ↑−ρ↓|)
E sigma→0 (E₀):  -29712.362724 eV

Our DFT code, spin-polarised r²SCAN+U with U in eV of Cr 4.63, polymorph S659, seeded moments: last state (some lines and columns)
Crystal: 24 atoms, lattice volume = 320.948 Å³
Starting moments: Σ|m| = 1.95 μB on 1 of 24 sites
SCF iter   1: dr2=8.41e2  M=2.994 μB ∫|m|=3.171 μB
SCF iter   2: dr2=4.40e1  M=2.000 μB ∫|m|=2.416 μB
SCF iter   8: dr2=1.85e-2  M=2.000 μB ∫|m|=2.420 μB
SCF iter  14: F=-29714.377392 eV  dr2=1.48e-5  M=2.000 μB ∫|m|=2.410 μB
SCF converged after 14 iterations
Magnetization: 2.0000 μB (98.0000 up, 96.0000 down)
Absolute magnetization: 2.4216 μB (∫|ρ↑−ρ↓|, with the PAW one-centre terms)
E sigma→0 (E₀):  -29714.377392 eV

Our DFT code, spin-polarised r²SCAN+U with U in eV of Cr 5.46, polymorph F1-16, seeded moments: free atoms (some lines and columns)
Crystal: 48 atoms, lattice volume = 650.453 Å³
Starting moments: Σ|m| = 1.96 μB on 2 of 48 sites
SCF iter   1: F=-59153.070283 eV  dr2=3.07e2  M=1.748 μB ∫|m|=3.203 μB
SCF iter   2: F=-59344.568231 eV  dr2=1.04e2  M=3.110 μB ∫|m|=4.438 μB
SCF iter  10: F=-59427.185929 eV  dr2=2.71e-2  M=2.000 μB ∫|m|=3.819 μB
SCF iter  19: F=-59427.210159 eV  dr2=7.64e-6  M=2.000 μB ∫|m|=3.640 μB
SCF converged after 19 iterations
Magnetization: 2.0000 μB (195.0000 up, 193.0000 down)
Absolute magnetization: 3.6583 μB (∫|ρ↑−ρ↓|, with the PAW one-centre terms)
E sigma→0 (E₀):  -59427.210159 eV

Our DFT code, spin-polarised r²SCAN+U with U in eV of Cr 5.46, polymorph F1-16, a start without moments: nominal charges (some lines and columns)
Crystal: 48 atoms, lattice volume = 650.453 Å³
SCF iter   1: dr2=1.27e3  M=0.000 μB ∫|m|=0.000 μB
SCF iter   2: dr2=8.74e1  M=0.000 μB ∫|m|=0.000 μB
SCF iter  19: F=-59410.743781 eV  dr2=1.59e1  M=0.000 μB ∫|m|=0.000 μB
SCF iter  37: F=-59424.618304 eV  dr2=2.43e-6  M=0.000 μB ∫|m|=0.000 μB
SCF converged after 37 iterations
Magnetization: 0.0000 μB (194.0000 up, 194.0000 down)
Absolute magnetization: 0.0000 μB (∫|ρ↑−ρ↓|)
E sigma→0 (E₀):  -59424.602610 eV

Our DFT code, spin-polarised r²SCAN+U with U in eV of Cr 5.46, polymorph F1-16, seeded moments: last state (some lines and columns)
Crystal: 48 atoms, lattice volume = 650.453 Å³
Starting moments: Σ|m| = 2.27 μB on 2 of 48 sites
SCF iter   1: dr2=2.69e2  M=2.007 μB ∫|m|=2.915 μB
SCF iter   2: dr2=3.64e1  M=2.000 μB ∫|m|=3.275 μB
SCF iter  10: F=-59427.206049 eV  dr2=1.73e-3  M=2.000 μB ∫|m|=3.374 μB
SCF iter  18: F=-59427.210186 eV  dr2=4.36e-6  M=2.000 μB ∫|m|=3.606 μB
SCF converged after 18 iterations
Magnetization: 2.0000 μB (195.0000 up, 193.0000 down)
Absolute magnetization: 3.6242 μB (∫|ρ↑−ρ↓|, with the PAW one-centre terms)
E sigma→0 (E₀):  -59427.210186 eV

Our DFT code, spin-polarised r²SCAN+U with U in eV of Cr 5.46, polymorph F2-16, seeded moments: free atoms (some lines and columns)
Crystal: 48 atoms, lattice volume = 638.823 Å³
Starting moments: Σ|m| = 1.96 μB on 2 of 48 sites
SCF iter   1: F=-59234.282761 eV  dr2=2.24e2  M=3.818 μB ∫|m|=4.907 μB
SCF iter   2: F=-59418.135411 eV  dr2=2.15e1  M=2.000 μB ∫|m|=3.646 μB
SCF iter   9: F=-59427.253679 eV  dr2=2.54e-2  M=2.000 μB ∫|m|=3.824 μB
SCF iter  17: F=-59427.269063 eV  dr2=6.40e-6  M=2.000 μB ∫|m|=3.643 μB
SCF converged after 17 iterations
Magnetization: 2.0000 μB (195.0000 up, 193.0000 down)
Absolute magnetization: 3.6619 μB (∫|ρ↑−ρ↓|, with the PAW one-centre terms)
E sigma→0 (E₀):  -59427.269063 eV

Our DFT code, spin-polarised r²SCAN+U with U in eV of Cr 5.46, polymorph F2-16, a start without moments: nominal charges (some lines and columns)
Crystal: 48 atoms, lattice volume = 638.823 Å³
SCF iter   1: dr2=1.05e3  M=0.000 μB ∫|m|=0.000 μB
SCF iter   2: dr2=2.39e2  M=0.000 μB ∫|m|=0.000 μB
SCF iter  14: F=-59421.713514 eV  dr2=3.33e0  M=0.000 μB ∫|m|=0.000 μB
SCF iter  26: F=-59424.690260 eV  dr2=1.84e-5  M=0.000 μB ∫|m|=0.000 μB
SCF converged after 26 iterations
Magnetization: 0.0000 μB (194.0000 up, 194.0000 down)
Absolute magnetization: 0.0000 μB (∫|ρ↑−ρ↓|)
E sigma→0 (E₀):  -59424.674762 eV

Our DFT code, spin-polarised r²SCAN+U with U in eV of Cr 5.46, polymorph F2-16, seeded moments: last state (some lines and columns)
Crystal: 48 atoms, lattice volume = 638.823 Å³
Starting moments: Σ|m| = 2.27 μB on 2 of 48 sites
SCF iter   1: dr2=2.27e2  M=1.954 μB ∫|m|=2.974 μB
SCF iter   2: dr2=1.96e1  M=2.000 μB ∫|m|=3.201 μB
SCF iter   9: dr2=5.47e-3  M=2.000 μB ∫|m|=3.395 μB
SCF iter  17: F=-59427.269076 eV  dr2=4.39e-6  M=2.000 μB ∫|m|=3.612 μB
SCF converged after 17 iterations
Magnetization: 2.0000 μB (195.0000 up, 193.0000 down)
Absolute magnetization: 3.6310 μB (∫|ρ↑−ρ↓|, with the PAW one-centre terms)
E sigma→0 (E₀):  -59427.269076 eV

Our DFT code, spin-polarised r²SCAN+U with U in eV of Cr 5.48, polymorph F2 (state F2-1), seeded moments: free atoms (some lines and columns)
Crystal: 48 atoms, lattice volume = 658.267 Å³
Starting moments: Σ|m| = 1.96 μB on 2 of 48 sites
SCF iter   1: F=-59166.578935 eV  dr2=2.93e2  M=1.785 μB ∫|m|=3.149 μB
SCF iter   2: F=-59413.708049 eV  dr2=2.66e1  M=2.000 μB ∫|m|=3.448 μB
SCF iter   8: F=-59427.337985 eV  dr2=1.71e-2  M=2.000 μB ∫|m|=3.630 μB
SCF iter  15: F=-59427.344915 eV  dr2=4.99e-6  M=2.000 μB ∫|m|=3.663 μB
SCF converged after 15 iterations
Magnetization: 2.0000 μB (195.0000 up, 193.0000 down)
Absolute magnetization: 3.6817 μB (∫|ρ↑−ρ↓|, with the PAW one-centre terms)
E sigma→0 (E₀):  -59427.344915 eV

Our DFT code, spin-polarised r²SCAN+U with U in eV of Cr 5.48, polymorph F2 (state F2-1), a start without moments: nominal charges (some lines and columns)
Crystal: 48 atoms, lattice volume = 658.267 Å³
SCF iter   1: dr2=1.49e3  M=0.000 μB ∫|m|=0.000 μB
SCF iter   2: dr2=9.38e2  M=0.000 μB ∫|m|=0.000 μB
SCF iter  18: F=-59410.939137 eV  dr2=1.65e1  M=0.000 μB ∫|m|=0.000 μB
SCF iter  34: F=-59424.730109 eV  dr2=3.06e-6  M=0.000 μB ∫|m|=0.000 μB
SCF converged after 34 iterations
Magnetization: 0.0000 μB (194.0000 up, 194.0000 down)
Absolute magnetization: 0.0000 μB (∫|ρ↑−ρ↓|)
E sigma→0 (E₀):  -59424.713826 eV

Our DFT code, spin-polarised r²SCAN+U with U in eV of Cr 5.48, polymorph F2 (state F2-1), seeded moments: last state (some lines and columns)
Crystal: 48 atoms, lattice volume = 658.267 Å³
Starting moments: Σ|m| = 2.28 μB on 2 of 48 sites
SCF iter   1: dr2=2.74e2  M=2.067 μB ∫|m|=2.983 μB
SCF iter   2: dr2=2.38e1  M=2.000 μB ∫|m|=3.206 μB
SCF iter   9: dr2=5.67e-3  M=2.000 μB ∫|m|=3.414 μB
SCF iter  17: F=-59427.344921 eV  dr2=5.53e-6  M=2.000 μB ∫|m|=3.644 μB
SCF converged after 17 iterations
Magnetization: 2.0000 μB (195.0000 up, 193.0000 down)
Absolute magnetization: 3.6632 μB (∫|ρ↑−ρ↓|, with the PAW one-centre terms)
E sigma→0 (E₀):  -59427.344921 eV

Our DFT code, spin-polarised r²SCAN+U with U in eV of Cr 5.46, polymorph F3-16, seeded moments: free atoms (some lines and columns)
Crystal: 48 atoms, lattice volume = 649.136 Å³
Starting moments: Σ|m| = 1.95 μB on 2 of 48 sites
SCF iter   1: F=-59222.729017 eV  dr2=2.36e2  M=4.020 μB ∫|m|=4.662 μB
SCF iter   2: F=-59417.233294 eV  dr2=2.25e1  M=2.000 μB ∫|m|=3.696 μB
SCF iter  10: F=-59427.041857 eV  dr2=1.16e-2  M=2.000 μB ∫|m|=3.870 μB
SCF iter  18: F=-59427.051721 eV  dr2=6.37e-6  M=2.000 μB ∫|m|=3.641 μB
SCF converged after 18 iterations
Magnetization: 2.0000 μB (195.0000 up, 193.0000 down)
Absolute magnetization: 3.6595 μB (∫|ρ↑−ρ↓|, with the PAW one-centre terms)
E sigma→0 (E₀):  -59427.051721 eV

Our DFT code, spin-polarised r²SCAN+U with U in eV of Cr 5.46, polymorph F3-16, a start without moments: nominal charges (some lines and columns)
Crystal: 48 atoms, lattice volume = 649.136 Å³
SCF iter   1: dr2=1.16e3  M=0.000 μB ∫|m|=0.000 μB
SCF iter   2: dr2=9.13e1  M=0.000 μB ∫|m|=0.000 μB
SCF iter  21: F=-59414.206811 eV  dr2=1.18e1  M=0.000 μB ∫|m|=0.000 μB
SCF iter  40: F=-59424.468781 eV  dr2=2.04e-5  M=0.000 μB ∫|m|=0.000 μB
SCF converged after 40 iterations
Magnetization: 0.0000 μB (194.0000 up, 194.0000 down)
Absolute magnetization: 0.0000 μB (∫|ρ↑−ρ↓|)
E sigma→0 (E₀):  -59424.453122 eV

Our DFT code, spin-polarised r²SCAN+U with U in eV of Cr 5.46, polymorph F3-16, seeded moments: last state (some lines and columns)
Crystal: 48 atoms, lattice volume = 649.136 Å³
Starting moments: Σ|m| = 2.27 μB on 2 of 48 sites
SCF iter   1: dr2=2.91e2  M=2.055 μB ∫|m|=2.930 μB
SCF iter   2: dr2=3.91e1  M=2.000 μB ∫|m|=3.284 μB
SCF iter  11: F=-59427.048333 eV  dr2=2.41e-3  M=2.000 μB ∫|m|=3.408 μB
SCF iter  21: F=-59427.051740 eV  dr2=1.93e-6  M=2.000 μB ∫|m|=3.614 μB
SCF converged after 21 iterations
Magnetization: 2.0000 μB (195.0000 up, 193.0000 down)
Absolute magnetization: 3.6327 μB (∫|ρ↑−ρ↓|, with the PAW one-centre terms)
E sigma→0 (E₀):  -59427.051740 eV

Our DFT code, spin-polarised r²SCAN+U with U in eV of Cr 5.48, polymorph F3 (state F3-1), seeded moments: free atoms (some lines and columns)
Crystal: 48 atoms, lattice volume = 667.914 Å³
Starting moments: Σ|m| = 1.96 μB on 2 of 48 sites
SCF iter   1: F=-59230.871973 eV  dr2=2.28e2  M=4.017 μB ∫|m|=4.560 μB
SCF iter   2: F=-59377.246041 eV  dr2=6.80e1  M=0.932 μB ∫|m|=3.035 μB
SCF iter  10: F=-59427.275352 eV  dr2=4.03e-2  M=2.000 μB ∫|m|=3.817 μB
SCF iter  19: F=-59427.298510 eV  dr2=3.67e-6  M=2.000 μB ∫|m|=3.684 μB
SCF converged after 19 iterations
Magnetization: 2.0000 μB (195.0000 up, 193.0000 down)
Absolute magnetization: 3.7031 μB (∫|ρ↑−ρ↓|, with the PAW one-centre terms)
E sigma→0 (E₀):  -59427.298510 eV

Our DFT code, spin-polarised r²SCAN+U with U in eV of Cr 5.48, polymorph F3 (state F3-1), a start without moments: nominal charges (some lines and columns)
Crystal: 48 atoms, lattice volume = 667.914 Å³
SCF iter   1: dr2=1.60e3  M=0.000 μB ∫|m|=0.000 μB
SCF iter   2: dr2=1.43e2  M=0.000 μB ∫|m|=0.000 μB
SCF iter  18: F=-59409.714853 eV  dr2=1.85e1  M=0.000 μB ∫|m|=0.000 μB
SCF iter  34: F=-59424.693183 eV  dr2=1.44e-5  M=0.000 μB ∫|m|=0.000 μB
SCF converged after 34 iterations
Magnetization: 0.0000 μB (194.0000 up, 194.0000 down)
Absolute magnetization: 0.0000 μB (∫|ρ↑−ρ↓|)
E sigma→0 (E₀):  -59424.676687 eV

Our DFT code, spin-polarised r²SCAN+U with U in eV of Cr 5.48, polymorph F3 (state F3-1), seeded moments: last state (some lines and columns)
Crystal: 48 atoms, lattice volume = 667.914 Å³
Starting moments: Σ|m| = 2.28 μB on 2 of 48 sites
SCF iter   1: dr2=2.75e2  M=2.041 μB ∫|m|=2.922 μB
SCF iter   2: dr2=2.26e1  M=2.000 μB ∫|m|=3.192 μB
SCF iter   9: dr2=7.37e-3  M=2.000 μB ∫|m|=3.414 μB
SCF iter  17: F=-59427.298512 eV  dr2=4.68e-6  M=2.000 μB ∫|m|=3.641 μB
SCF converged after 17 iterations
Magnetization: 2.0000 μB (195.0000 up, 193.0000 down)
Absolute magnetization: 3.6601 μB (∫|ρ↑−ρ↓|, with the PAW one-centre terms)
E sigma→0 (E₀):  -59427.298512 eV

Our DFT code, spin-polarised r²SCAN+U with U in eV of Cr 5.45, polymorph S168, seeded moments: free atoms (some lines and columns)
Crystal: 48 atoms, lattice volume = 647.899 Å³
Starting moments: Σ|m| = 1.95 μB on 2 of 48 sites
SCF iter   1: F=-59225.567452 eV  dr2=2.33e2  M=5.751 μB ∫|m|=5.956 μB
SCF iter   2: F=-59416.265771 eV  dr2=2.44e1  M=2.000 μB ∫|m|=3.754 μB
SCF iter  10: F=-59427.092235 eV  dr2=1.21e-2  M=2.000 μB ∫|m|=3.952 μB
SCF iter  18: F=-59427.105547 eV  dr2=6.87e-6  M=2.000 μB ∫|m|=3.601 μB
SCF converged after 18 iterations
Magnetization: 2.0000 μB (195.0000 up, 193.0000 down)
Absolute magnetization: 3.6197 μB (∫|ρ↑−ρ↓|, with the PAW one-centre terms)
E sigma→0 (E₀):  -59427.105547 eV

Our DFT code, spin-polarised r²SCAN+U with U in eV of Cr 5.45, polymorph S168, a start without moments: nominal charges (some lines and columns)
Crystal: 48 atoms, lattice volume = 647.899 Å³
SCF iter   1: dr2=1.07e3  M=0.000 μB ∫|m|=0.000 μB
SCF iter   2: dr2=7.91e1  M=0.000 μB ∫|m|=0.000 μB
SCF iter  19: F=-59417.017444 eV  dr2=8.40e0  M=0.000 μB ∫|m|=0.000 μB
SCF iter  37: F=-59424.528986 eV  dr2=8.03e-6  M=0.000 μB ∫|m|=0.000 μB
SCF converged after 37 iterations
Magnetization: 0.0000 μB (194.0000 up, 194.0000 down)
Absolute magnetization: 0.0000 μB (∫|ρ↑−ρ↓|)
E sigma→0 (E₀):  -59424.513952 eV

Our DFT code, spin-polarised r²SCAN+U with U in eV of Cr 5.45, polymorph S168, seeded moments: last state (some lines and columns)
Crystal: 48 atoms, lattice volume = 647.899 Å³
Starting moments: Σ|m| = 2.26 μB on 2 of 48 sites
SCF iter   1: dr2=2.31e2  M=2.382 μB ∫|m|=3.183 μB
SCF iter   2: dr2=2.01e1  M=2.000 μB ∫|m|=3.197 μB
SCF iter   9: dr2=9.01e-3  M=2.000 μB ∫|m|=3.362 μB
SCF iter  17: F=-59427.105547 eV  dr2=3.21e-6  M=2.000 μB ∫|m|=3.561 μB
SCF converged after 17 iterations
Magnetization: 2.0000 μB (195.0000 up, 193.0000 down)
Absolute magnetization: 3.5801 μB (∫|ρ↑−ρ↓|, with the PAW one-centre terms)
E sigma→0 (E₀):  -59427.105547 eV

Our DFT code, spin-polarised r²SCAN+U with U in eV of Cr 5.47, polymorph S232, seeded moments: free atoms (some lines and columns)
Crystal: 48 atoms, lattice volume = 649.227 Å³
Starting moments: Σ|m| = 1.95 μB on 2 of 48 sites
SCF iter   1: F=-59120.762516 eV  dr2=3.42e2  M=2.885 μB ∫|m|=4.309 μB
SCF iter   2: F=-59388.650654 eV  dr2=5.50e1  M=2.000 μB ∫|m|=3.448 μB
SCF iter  10: F=-59426.972482 eV  dr2=8.99e-2  M=2.000 μB ∫|m|=4.163 μB
SCF iter  19: F=-59427.049293 eV  dr2=1.20e-5  M=2.000 μB ∫|m|=3.622 μB
SCF converged after 19 iterations
Magnetization: 2.0000 μB (195.0000 up, 193.0000 down)
Absolute magnetization: 3.6414 μB (∫|ρ↑−ρ↓|, with the PAW one-centre terms)
E sigma→0 (E₀):  -59427.049293 eV

Our DFT code, spin-polarised r²SCAN+U with U in eV of Cr 5.47, polymorph S232, a start without moments: nominal charges (some lines and columns)
Crystal: 48 atoms, lattice volume = 649.227 Å³
SCF iter   1: dr2=1.59e3  M=0.000 μB ∫|m|=0.000 μB
SCF iter   2: dr2=1.38e2  M=0.000 μB ∫|m|=0.000 μB
SCF iter  20: F=-59415.939038 eV  dr2=9.63e0  M=0.000 μB ∫|m|=0.000 μB
SCF iter  38: F=-59424.465743 eV  dr2=1.96e-5  M=0.000 μB ∫|m|=0.000 μB
SCF converged after 38 iterations
Magnetization: 0.0000 μB (194.0000 up, 194.0000 down)
Absolute magnetization: 0.0000 μB (∫|ρ↑−ρ↓|)
E sigma→0 (E₀):  -59424.450543 eV

Our DFT code, spin-polarised r²SCAN+U with U in eV of Cr 5.47, polymorph S232, seeded moments: last state (some lines and columns)
Crystal: 48 atoms, lattice volume = 649.227 Å³
Starting moments: Σ|m| = 2.26 μB on 2 of 48 sites
SCF iter   1: dr2=3.40e2  M=2.022 μB ∫|m|=2.930 μB
SCF iter   2: dr2=1.27e2  M=1.992 μB ∫|m|=3.301 μB
SCF iter   9: dr2=3.35e-2  M=2.000 μB ∫|m|=3.356 μB
SCF iter  17: F=-59427.049332 eV  dr2=2.42e-6  M=2.000 μB ∫|m|=3.577 μB
SCF converged after 17 iterations
Magnetization: 2.0000 μB (195.0000 up, 193.0000 down)
Absolute magnetization: 3.5959 μB (∫|ρ↑−ρ↓|, with the PAW one-centre terms)
E sigma→0 (E₀):  -59427.049332 eV

Our DFT code, spin-polarised r²SCAN+U with U in eV of Cr 4.63, polymorph S533, seeded moments: free atoms (some lines and columns)
Crystal: 48 atoms, lattice volume = 636.706 Å³
Starting moments: Σ|m| = 3.7 μB on 2 of 48 sites
SCF iter   1: F=-57306.244291 eV  dr2=2.24e3  M=3.946 μB ∫|m|=4.123 μB
SCF iter   2: F=-45776.271661 eV  dr2=1.41e4  M=0.791 μB ∫|m|=1.152 μB
SCF iter  14: F=-59427.283483 eV  dr2=2.94e0  M=4.000 μB ∫|m|=5.770 μB
SCF iter  27: F=-59428.874601 eV  dr2=4.76e-5  M=4.000 μB ∫|m|=4.788 μB
SCF converged after 27 iterations
Magnetization: 4.0000 μB (196.0000 up, 192.0000 down)
Absolute magnetization: 4.8094 μB (∫|ρ↑−ρ↓|, with the PAW one-centre terms)
E sigma→0 (E₀):  -59428.874601 eV

Our DFT code, spin-polarised r²SCAN+U with U in eV of Cr 4.63, polymorph S533, a start without moments: nominal charges (some lines and columns)
Crystal: 48 atoms, lattice volume = 636.706 Å³
SCF iter   1: dr2=5.91e3  M=0.000 μB ∫|m|=0.000 μB
SCF iter   2: dr2=4.94e2  M=0.000 μB ∫|m|=0.000 μB
SCF iter  20: F=-59423.535929 eV  dr2=1.42e0  M=0.000 μB ∫|m|=0.000 μB
SCF iter  39: F=-59424.789418 eV  dr2=2.46e-5  M=0.000 μB ∫|m|=0.000 μB
SCF converged after 39 iterations
Magnetization: 0.0000 μB (194.0000 up, 194.0000 down)
Absolute magnetization: 0.0000 μB (∫|ρ↑−ρ↓|)
E sigma→0 (E₀):  -59424.789418 eV

Our DFT code, spin-polarised r²SCAN+U with U in eV of Cr 4.63, polymorph S533, seeded moments: last state (some lines and columns)
Crystal: 48 atoms, lattice volume = 636.706 Å³
Starting moments: Σ|m| = 3.92 μB on 2 of 48 sites
SCF iter   1: dr2=2.16e3  M=3.848 μB ∫|m|=4.070 μB
SCF iter   2: dr2=3.27e2  M=0.441 μB ∫|m|=1.323 μB
SCF iter  18: F=-59428.028183 eV  dr2=1.11e0  M=4.023 μB ∫|m|=5.416 μB
SCF iter  34: F=-59428.874610 eV  dr2=4.07e-5  M=4.000 μB ∫|m|=4.789 μB
SCF converged after 34 iterations
Magnetization: 4.0000 μB (196.0000 up, 192.0000 down)
Absolute magnetization: 4.8107 μB (∫|ρ↑−ρ↓|, with the PAW one-centre terms)
E sigma→0 (E₀):  -59428.874610 eV

Our DFT code, spin-polarised r²SCAN+U with U in eV of Cr 4.64, polymorph S580, seeded moments: free atoms (some lines and columns)
Crystal: 48 atoms, lattice volume = 634.071 Å³
Starting moments: Σ|m| = 3.7 μB on 2 of 48 sites
SCF iter   1: F=-57087.518841 eV  dr2=2.47e3  M=3.995 μB ∫|m|=4.049 μB
SCF iter   2: F=-45678.828588 eV  dr2=1.42e4  M=0.842 μB ∫|m|=1.080 μB
SCF iter  22: F=-59403.580117 eV  dr2=2.83e1  M=6.000 μB ∫|m|=6.463 μB
SCF iter  42: F=-59428.789393 eV  dr2=1.54e-5  M=4.000 μB ∫|m|=4.789 μB
SCF converged after 42 iterations
Magnetization: 4.0000 μB (196.0000 up, 192.0000 down)
Absolute magnetization: 4.8104 μB (∫|ρ↑−ρ↓|, with the PAW one-centre terms)
E sigma→0 (E₀):  -59428.789393 eV

Our DFT code, spin-polarised r²SCAN+U with U in eV of Cr 4.64, polymorph S580, a start without moments: nominal charges (some lines and columns)
Crystal: 48 atoms, lattice volume = 634.071 Å³
SCF iter   1: dr2=5.95e3  M=0.000 μB ∫|m|=0.000 μB
SCF iter   2: dr2=4.96e2  M=0.000 μB ∫|m|=0.000 μB
SCF iter  18: F=-59424.007478 eV  dr2=9.80e-1  M=0.000 μB ∫|m|=0.000 μB
SCF iter  34: F=-59424.699125 eV  dr2=4.18e-5  M=0.000 μB ∫|m|=0.000 μB
SCF converged after 34 iterations
Magnetization: 0.0000 μB (194.0000 up, 194.0000 down)
Absolute magnetization: 0.0000 μB (∫|ρ↑−ρ↓|)
E sigma→0 (E₀):  -59424.699125 eV

Our DFT code, spin-polarised r²SCAN+U with U in eV of Cr 4.64, polymorph S580, seeded moments: last state (some lines and columns)
Crystal: 48 atoms, lattice volume = 634.071 Å³
Starting moments: Σ|m| = 3.92 μB on 2 of 48 sites
SCF iter   1: dr2=2.42e3  M=3.932 μB ∫|m|=4.027 μB
SCF iter   2: dr2=1.42e4  M=1.015 μB ∫|m|=1.245 μB
SCF iter  11: F=-59428.595065 eV  dr2=3.51e-1  M=4.000 μB ∫|m|=4.727 μB
SCF iter  21: F=-59428.789397 eV  dr2=1.04e-5  M=4.000 μB ∫|m|=4.787 μB
SCF converged after 21 iterations
Magnetization: 4.0000 μB (196.0000 up, 192.0000 down)
Absolute magnetization: 4.8091 μB (∫|ρ↑−ρ↓|, with the PAW one-centre terms)
E sigma→0 (E₀):  -59428.789397 eV

Our DFT code, spin-polarised r²SCAN+U with U in eV of Cr 4.63, polymorph S609, seeded moments: free atoms (some lines and columns)
Crystal: 24 atoms, lattice volume = 325.225 Å³
Starting moments: Σ|m| = 1.84 μB on 1 of 24 sites
SCF iter   1: F=-28754.282898 eV  dr2=1.02e3  M=4.000 μB ∫|m|=4.062 μB
SCF iter   2: F=-29011.060549 eV  dr2=7.88e2  M=0.126 μB ∫|m|=1.461 μB
SCF iter  10: F=-29714.367532 eV  dr2=2.11e-1  M=2.000 μB ∫|m|=2.488 μB
SCF iter  18: F=-29714.410121 eV  dr2=4.83e-6  M=2.000 μB ∫|m|=2.410 μB
SCF converged after 18 iterations
Magnetization: 2.0000 μB (98.0000 up, 96.0000 down)
Absolute magnetization: 2.4209 μB (∫|ρ↑−ρ↓|, with the PAW one-centre terms)
E sigma→0 (E₀):  -29714.410121 eV

Our DFT code, spin-polarised r²SCAN+U with U in eV of Cr 4.63, polymorph S609, a start without moments: nominal charges (some lines and columns)
Crystal: 24 atoms, lattice volume = 325.225 Å³
SCF iter   1: dr2=1.77e3  M=0.000 μB ∫|m|=0.000 μB
SCF iter   2: dr2=1.40e2  M=0.000 μB ∫|m|=0.000 μB
SCF iter  21: F=-29712.035280 eV  dr2=2.78e-4  M=0.000 μB ∫|m|=0.000 μB
SCF iter  41: F=-29712.035002 eV  dr2=9.65e-6  M=0.000 μB ∫|m|=0.000 μB
SCF converged after 41 iterations
Magnetization: 0.0000 μB (97.0000 up, 97.0000 down)
Absolute magnetization: 0.0000 μB (∫|ρ↑−ρ↓|)
E sigma→0 (E₀):  -29712.035002 eV

Our DFT code, spin-polarised r²SCAN+U with U in eV of Cr 4.63, polymorph S609, seeded moments: last state (some lines and columns)
Crystal: 24 atoms, lattice volume = 325.225 Å³
Starting moments: Σ|m| = 1.95 μB on 1 of 24 sites
SCF iter   1: dr2=8.47e2  M=2.991 μB ∫|m|=3.174 μB
SCF iter   2: dr2=4.42e1  M=2.000 μB ∫|m|=2.415 μB
SCF iter   8: dr2=1.62e-2  M=2.000 μB ∫|m|=2.419 μB
SCF iter  14: F=-29714.410120 eV  dr2=1.39e-5  M=2.000 μB ∫|m|=2.409 μB
SCF converged after 14 iterations
Magnetization: 2.0000 μB (98.0000 up, 96.0000 down)
Absolute magnetization: 2.4205 μB (∫|ρ↑−ρ↓|, with the PAW one-centre terms)
E sigma→0 (E₀):  -29714.410120 eV
